# A search for the easiest sulfiding for F1-79: BaSrV3PbO9

Its self-consistent runs, the preliminary ones and those for corrections included. Energies and band edges depend on the cutoff and k-points, and different programs and functionals share no zero
| Program | Functional | Cutoff (eV) | Cell | Å³/atom | k-points | Energy (eV) | Pressure (GPa) | Largest force (eV/Å) |
| --- | --- | --- | --- | --- | --- | --- | --- | --- |
| VASP | r2scan+rvv10 (spin) | 500 | V6O10 | 10.182 | 12 | −196.06986 |  | 0.2201 |
| VASP | r2scan+rvv10 (spin) | 600 | V6O10 | 10.033 | 21 | −196.24395 | 0.038 | 0.0096 |
| VASP | r2scan+rvv10 | 500 | V6O10 | 10.033 | 31 | −192.45353 |  | 0.8289 |
| VASP | r2scan+rvv10 (spin) | 500 | V6O10 | 10.033 | 31 | −196.14934 |  | 0.0193 |
| VASP | r2scan+rvv10 (spin) | 500 | V6O10 | 10.033 | 31 | −195.53277 |  | 0.4545 |
| VASP | r2scan+rvv10 (spin) | 500 | V6O10 | 10.033 | 31 | −195.33160 |  | 0.2620 |
| VASP | r2scan+rvv10 (spin) | 500 | V6O10 | 10.033 | 31 | −195.69937 |  | 0.7804 |
| VASP | r2scan+rvv10 (spin) | 500 | V12O20 | 10.033 | 31 | −391.61152 |  | 0.6937 |
| VASP | r2scan+rvv10 (spin) | 500 | V6O10 | 10.033 | 39 | −196.15126 |  | 0.0224 |
| VASP | r2scan+rvv10 (spin) | 500 | V12O20 | 10.033 | 18 | −391.33540 |  | 0.1558 |
| VASP | r2scan+rvv10 (spin) | 600 | V12O20 | 10.060 | 10 | −392.02481 | −0.016 | 0.0286 |
| VASP | r2scan+rvv10 (spin) | 600 | V12O20 | 10.060 | 82 | −392.02475 | 0.001 | 0.0291 |
| VASP | r2scan+rvv10 (spin) | 600 | V6O10 | 10.033 | 93 | −196.24256 | 0.086 | 0.0223 |
| VASP | r2scan+rvv10 (spin) | 500 | Ba3V2O8 | 15.917 | 5 | −201.36574 |  | 0.3913 |
| VASP | r2scan+rvv10 | 600 | Ba3V2O8 | 15.649 | 5 | −201.43694 | −0.060 | 0.0127 |
| VASP | r2scan+rvv10 | 600 | Ba3V2O8 | 15.649 | 16 | −201.43717 | −0.049 | 0.0136 |
| VASP | r2scan+rvv10 (spin) | 500 | V2Pb3O8 | 15.225 | 12 | −271.84943 |  | 0.3354 |
| VASP | r2scan+rvv10 | 600 | V2Pb3O8 | 14.786 | 8 | −271.92970 | −0.034 | 0.0064 |
| VASP | r2scan+rvv10 | 600 | V2Pb3O8 | 14.786 | 37 | −271.92778 | −0.035 | 0.0072 |
| VASP | r2scan+rvv10 (spin) | 500 | Sr3V2O8 | 14.148 | 7 | −177.67875 |  | 0.4147 |
| VASP | r2scan+rvv10 | 600 | Sr3V2O8 | 13.859 | 5 | −177.75189 | −0.028 | 0.0281 |
| VASP | r2scan+rvv10 | 600 | Sr3V2O8 | 13.859 | 20 | −177.75164 | −0.051 | 0.0297 |
| VASP | r2scan+rvv10 (spin) | 500 | O22V12Ba2 | 10.748 | 8 | −473.56283 |  | 0.3233 |
| VASP | r2scan+rvv10 (spin) | 600 | O22V12Ba2 | 10.634 | 8 | −473.81120 | −0.112 | 0.0320 |
| VASP | r2scan+rvv10 | 500 | O22V12Ba2 | 10.634 | 10 | −466.65548 |  | 1.3145 |
| VASP | r2scan+rvv10 (spin) | 500 | O22V12Ba2 | 10.634 | 10 | −473.61822 |  | 0.0394 |
| VASP | r2scan+rvv10 (spin) | 500 | O22V12Ba2 | 10.634 | 10 | −472.14618 |  | 0.5922 |
| VASP | r2scan+rvv10 (spin) | 500 | O22V12Ba2 | 10.634 | 10 | −473.13135 |  | 0.3203 |
| VASP | r2scan+rvv10 (spin) | 500 | O22V12Ba2 | 10.634 | 10 | −471.90135 |  | 0.4005 |
| VASP | r2scan+rvv10 (spin) | 500 | O22V12Ba2 | 10.634 | 10 | −473.27212 |  | 0.6975 |
| VASP | r2scan+rvv10 (spin) | 500 | O22V12Ba2 | 10.634 | 18 | −473.22881 |  | 0.5338 |
| VASP | r2scan+rvv10 (spin) | 600 | O22V12Ba2 | 10.634 | 16 | −473.80839 | −0.024 | 0.0440 |
| VASP | r2scan+rvv10 (spin) | 500 | V4Pb6O16 | 15.502 | 8 | −543.63803 |  | 0.3884 |
| VASP | r2scan+rvv10 | 600 | V4Pb6O16 | 15.112 | 6 | −543.79064 | −0.013 | 0.0217 |
| VASP | r2scan+rvv10 | 600 | V4Pb6O16 | 15.112 | 22 | −543.79051 | −0.052 | 0.0232 |
| VASP | r2scan+rvv10 (spin) | 500 | Sr1V1O3 | 11.276 | 10 | −68.23740 |  | 0.0000 |
| VASP | r2scan+rvv10 (spin) | 600 | Sr1V1O3 | 11.243 | 14 | −68.24264 | −0.037 | 0.0000 |
| VASP | r2scan+rvv10 | 500 | Sr1V1O3 | 11.243 | 19 | −68.16567 |  | 0.0000 |
| VASP | r2scan+rvv10 (spin) | 500 | Sr1V1O3 | 11.243 | 19 | −68.22754 |  | 0.0000 |
| VASP | r2scan+rvv10 (spin) | 500 | Sr2V2O6 | 11.243 | 11 | −136.33177 |  | 0.0000 |
| VASP | r2scan+rvv10 (spin) | 500 | Sr2V2O6 | 11.243 | 24 | −136.42579 |  | 0.0000 |
| VASP | r2scan+rvv10 (spin) | 600 | Sr1V1O3 | 11.243 | 44 | −68.24290 | −0.013 | 0.0000 |
| VASP | r2scan+rvv10 (spin) | 500 | Ba6V8Pb2O28 | 16.787 | 5 | −689.26571 |  | 0.5474 |
| VASP | r2scan+rvv10 | 600 | Ba6V8Pb2O28 | 15.730 | 5 | −689.97032 | −0.018 | 0.0164 |
| VASP | r2scan+rvv10 | 600 | Ba6V8Pb2O28 | 15.730 | 18 | −689.96940 | −0.032 | 0.0159 |
| VASP | r2scan+rvv10 | 600 | S1H2 | 650.000 | 1 | −14.82476 | −0.001 | 0.0001 |
| VASP | r2scan+rvv10 | 600 | O1H2 | 650.000 | 1 | −15.06425 | −0.002 | 0.0013 |
| VASP | r2scan+rvv10 | 600 | O1H2 | 650.000 | 1 | −15.06426 | −0.002 | 0.0012 |
| VASP | r2scan+rvv10 (spin) | 500 | Pb4S4 | 26.762 | 12 | −259.18728 |  | 0.0161 |
| VASP | r2scan+rvv10 | 600 | Pb4S4 | 26.123 | 8 | −259.20565 | −0.004 | 0.0071 |
| VASP | r2scan+rvv10 | 600 | Pb4S4 | 26.123 | 27 | −258.96889 | 0.428 | 0.0062 |
| VASP | r2scan+rvv10 | 600 | Pb4S4 | 26.254 | 27 | −258.98092 | 0.037 | 0.0013 |
| VASP | r2scan+rvv10 (spin) | 500 | Pb1S1 | 26.955 | 10 | −64.74354 |  | 0.0000 |
| VASP | r2scan+rvv10 | 600 | Pb1S1 | 26.323 | 8 | −64.73047 | 0.010 | 0.0000 |
| VASP | r2scan+rvv10 | 600 | Pb1S1 | 26.216 | 10 | −64.75330 | −0.006 | 0.0000 |
| VASP | r2scan+rvv10 | 600 | Pb1S1 | 26.216 | 20 | −64.74488 | 0.151 | 0.0000 |
| VASP | r2scan+rvv10 (spin) | 500 | Ba8V8O28 | 16.836 | 5 | −642.25618 |  | 0.5718 |
| VASP | r2scan+rvv10 | 600 | Ba8V8O28 | 15.979 | 5 | −642.77324 | 0.018 | 0.0155 |
| VASP | r2scan+rvv10 | 600 | Ba8V8O28 | 15.979 | 18 | −642.77286 | 0.002 | 0.0138 |
| VASP | r2scan+rvv10 (spin) | 500 | Sr8V8O28 | 14.897 | 6 | −579.30892 |  | 0.5334 |
| VASP | r2scan+rvv10 | 600 | Sr8V8O28 | 14.236 | 5 | −579.74886 | −0.016 | 0.0203 |
| VASP | r2scan+rvv10 | 600 | Sr8V8O28 | 14.236 | 19 | −579.75061 | 0.013 | 0.0195 |
| VASP | r2scan+rvv10 (spin) | 500 | Ba2Sr1V2O8 | 15.327 | 5 | −193.35268 |  | 0.4214 |
| VASP | r2scan+rvv10 | 600 | Ba2Sr1V2O8 | 15.025 | 5 | −193.42407 | 0.013 | 0.0126 |
| VASP | r2scan+rvv10 | 600 | Ba2Sr1V2O8 | 15.025 | 20 | −193.42458 | −0.015 | 0.0125 |
